# Tests for magnetic moments: K2CrPdO5

The nominal charges in K2CrPdO5 are K +1, Cr +6, Pd +2 and O -2.

Our DFT code, spin-polarised r²SCAN+U with U in eV of Pd 4.2, polymorph S1, seeded moments: free atoms (some lines and columns)
Crystal: 36 atoms, lattice volume = 603.392 Å³
Starting moments: Σ|m| = 8 μB on 4 of 36 sites
SCF iter   1: F=-63944.771358 eV  dr2=1.36e3  M=9.182 μB ∫|m|=10.201 μB
SCF iter   2: F=-65053.062516 eV  dr2=1.87e2  M=0.000 μB ∫|m|=2.111 μB
SCF iter  13: F=-65188.901299 eV  dr2=2.45e-4  M=0.000 μB ∫|m|=0.114 μB
SCF iter  25: F=-65188.902232 eV  dr2=1.90e-10  M=0.000 μB ∫|m|=0.000 μB
SCF converged after 25 iterations
Magnetization: 0.0000 μB (160.0000 up, 160.0000 down)
Absolute magnetization: 0.0001 μB (∫|ρ↑−ρ↓|, with the PAW one-centre terms)
E sigma→0 (E₀):  -65188.902232 eV

Our DFT code, spin-polarised r²SCAN+U with U in eV of Pd 4.2, polymorph S1, seeded moments: nominal charges (some lines and columns)
Crystal: 36 atoms, lattice volume = 603.392 Å³
Starting moments: Σ|m| = 7.6 μB on 4 of 36 sites
SCF iter   1: dr2=1.45e3  M=9.501 μB ∫|m|=11.143 μB
SCF iter   2: dr2=5.67e2  M=1.627 μB ∫|m|=2.327 μB
SCF iter  18: F=-65188.722266 eV  dr2=2.22e-1  M=0.000 μB ∫|m|=0.826 μB
SCF iter  34: F=-65188.902232 eV  dr2=9.36e-10  M=0.000 μB ∫|m|=0.000 μB
SCF converged after 34 iterations
Magnetization: 0.0000 μB (160.0000 up, 160.0000 down)
Absolute magnetization: 0.0001 μB (∫|ρ↑−ρ↓|, with the PAW one-centre terms)
E sigma→0 (E₀):  -65188.902232 eV

Our DFT code, spin-polarised r²SCAN+U with U in eV of Pd 4.2, polymorph S1, a start without moments: last state (some lines and columns)
Crystal: 36 atoms, lattice volume = 603.392 Å³
SCF iter   1: dr2=1.03e2  M=0.000 μB ∫|m|=0.000 μB
SCF iter   2: dr2=2.42e1  M=0.000 μB ∫|m|=0.000 μB
SCF iter   8: dr2=6.71e-3  M=0.000 μB ∫|m|=0.000 μB
SCF iter  14: F=-65188.902230 eV  dr2=5.71e-6  M=0.000 μB ∫|m|=0.000 μB
SCF converged after 14 iterations
Magnetization: 0.0000 μB (160.0000 up, 160.0000 down)
Absolute magnetization: 0.0000 μB (∫|ρ↑−ρ↓|, with the PAW one-centre terms)
E sigma→0 (E₀):  -65188.902230 eV

Our DFT code, spin-polarised r²SCAN+U with U in eV of Pd 4.2, polymorph S10, seeded moments: free atoms (some lines and columns)
Crystal: 36 atoms, lattice volume = 611.111 Å³
Starting moments: Σ|m| = 8 μB on 4 of 36 sites
SCF iter   1: F=-63538.494844 eV  dr2=1.79e3  M=8.899 μB ∫|m|=11.047 μB
SCF iter   2: F=-65054.723728 eV  dr2=1.87e2  M=0.034 μB ∫|m|=2.288 μB
SCF iter  15: F=-65188.703280 eV  dr2=8.88e-5  M=0.000 μB ∫|m|=0.054 μB
SCF iter  28: F=-65188.703480 eV  dr2=5.64e-11  M=0.000 μB ∫|m|=0.000 μB
SCF converged after 28 iterations
Magnetization: 0.0000 μB (160.0000 up, 160.0000 down)
Absolute magnetization: 0.0001 μB (∫|ρ↑−ρ↓|, with the PAW one-centre terms)
E sigma→0 (E₀):  -65188.703480 eV

Our DFT code, spin-polarised r²SCAN+U with U in eV of Pd 4.2, polymorph S10, seeded moments: nominal charges (some lines and columns)
Crystal: 36 atoms, lattice volume = 611.111 Å³
Starting moments: Σ|m| = 7.6 μB on 4 of 36 sites
SCF iter   1: dr2=1.87e3  M=9.181 μB ∫|m|=11.200 μB
SCF iter   2: dr2=1.85e2  M=2.667 μB ∫|m|=4.570 μB
SCF iter  17: F=-65188.699965 eV  dr2=1.65e-3  M=0.000 μB ∫|m|=0.220 μB
SCF iter  33: F=-65188.703480 eV  dr2=2.72e-11  M=0.000 μB ∫|m|=0.000 μB
SCF converged after 33 iterations
Magnetization: 0.0000 μB (160.0000 up, 160.0000 down)
Absolute magnetization: 0.0000 μB (∫|ρ↑−ρ↓|, with the PAW one-centre terms)
E sigma→0 (E₀):  -65188.703480 eV

Our DFT code, spin-polarised r²SCAN+U with U in eV of Pd 4.2, polymorph S10, a start without moments: last state (some lines and columns)
Crystal: 36 atoms, lattice volume = 611.111 Å³
SCF iter   1: dr2=9.73e1  M=0.000 μB ∫|m|=0.000 μB
SCF iter   2: dr2=2.43e1  M=0.000 μB ∫|m|=0.000 μB
SCF iter   8: dr2=8.83e-3  M=0.000 μB ∫|m|=0.000 μB
SCF iter  14: F=-65188.703479 eV  dr2=6.63e-6  M=0.000 μB ∫|m|=0.000 μB
SCF converged after 14 iterations
Magnetization: 0.0000 μB (160.0000 up, 160.0000 down)
Absolute magnetization: 0.0000 μB (∫|ρ↑−ρ↓|)
E sigma→0 (E₀):  -65188.703479 eV

Our DFT code, spin-polarised r²SCAN+U with U in eV of Pd 4.2, polymorph S2, seeded moments: free atoms (some lines and columns)
Crystal: 36 atoms, lattice volume = 602.596 Å³
Starting moments: Σ|m| = 8 μB on 4 of 36 sites
SCF iter   1: F=-63867.285005 eV  dr2=1.44e3  M=9.126 μB ∫|m|=10.416 μB
SCF iter   2: F=-65055.652887 eV  dr2=1.84e2  M=0.000 μB ∫|m|=2.192 μB
SCF iter  13: F=-65188.840690 eV  dr2=1.90e-4  M=0.000 μB ∫|m|=0.106 μB
SCF iter  25: F=-65188.841473 eV  dr2=1.61e-10  M=0.000 μB ∫|m|=0.000 μB
SCF converged after 25 iterations
Magnetization: 0.0000 μB (160.0000 up, 160.0000 down)
Absolute magnetization: 0.0000 μB (∫|ρ↑−ρ↓|, with the PAW one-centre terms)
E sigma→0 (E₀):  -65188.841473 eV

Our DFT code, spin-polarised r²SCAN+U with U in eV of Pd 4.2, polymorph S2, seeded moments: nominal charges (some lines and columns)
Crystal: 36 atoms, lattice volume = 602.596 Å³
Starting moments: Σ|m| = 7.6 μB on 4 of 36 sites
SCF iter   1: dr2=1.49e3  M=9.087 μB ∫|m|=10.842 μB
SCF iter   2: dr2=1.84e2  M=2.667 μB ∫|m|=4.273 μB
SCF iter  30: F=-65187.414509 eV  dr2=2.23e0  M=0.001 μB ∫|m|=1.776 μB
SCF iter  58: F=-65188.841473 eV  dr2=8.86e-11  M=0.000 μB ∫|m|=0.000 μB
SCF converged after 58 iterations
Magnetization: 0.0000 μB (160.0000 up, 160.0000 down)
Absolute magnetization: 0.0001 μB (∫|ρ↑−ρ↓|, with the PAW one-centre terms)
E sigma→0 (E₀):  -65188.841473 eV

Our DFT code, spin-polarised r²SCAN+U with U in eV of Pd 4.2, polymorph S2, a start without moments: last state (some lines and columns)
Crystal: 36 atoms, lattice volume = 602.596 Å³
SCF iter   1: dr2=1.03e2  M=0.000 μB ∫|m|=0.000 μB
SCF iter   2: dr2=2.45e1  M=0.000 μB ∫|m|=0.000 μB
SCF iter   8: dr2=8.25e-3  M=0.000 μB ∫|m|=0.000 μB
SCF iter  14: F=-65188.841471 eV  dr2=7.37e-6  M=0.000 μB ∫|m|=0.000 μB
SCF converged after 14 iterations
Magnetization: 0.0000 μB (160.0000 up, 160.0000 down)
Absolute magnetization: 0.0000 μB (∫|ρ↑−ρ↓|)
E sigma→0 (E₀):  -65188.841471 eV

Our DFT code, spin-polarised r²SCAN+U with U in eV of Pd 4.15, polymorph S24, seeded moments: free atoms (some lines and columns)
Crystal: 36 atoms, lattice volume = 645.381 Å³
Starting moments: Σ|m| = 8 μB on 4 of 36 sites
SCF iter   1: F=-63733.342195 eV  dr2=1.59e3  M=9.857 μB ∫|m|=11.142 μB
SCF iter   2: F=-65054.660436 eV  dr2=1.87e2  M=0.000 μB ∫|m|=2.214 μB
SCF iter  15: F=-65188.679391 eV  dr2=8.93e-5  M=0.000 μB ∫|m|=0.049 μB
SCF iter  28: F=-65188.679564 eV  dr2=3.74e-11  M=0.000 μB ∫|m|=0.000 μB
SCF converged after 28 iterations
Magnetization: 0.0000 μB (160.0000 up, 160.0000 down)
Absolute magnetization: 0.0001 μB (∫|ρ↑−ρ↓|, with the PAW one-centre terms)
E sigma→0 (E₀):  -65188.679564 eV

Our DFT code, spin-polarised r²SCAN+U with U in eV of Pd 4.15, polymorph S24, seeded moments: nominal charges (some lines and columns)
Crystal: 36 atoms, lattice volume = 645.381 Å³
Starting moments: Σ|m| = 7.6 μB on 4 of 36 sites
SCF iter   1: dr2=1.65e3  M=8.884 μB ∫|m|=11.056 μB
SCF iter   2: dr2=1.71e2  M=5.197 μB ∫|m|=7.594 μB
SCF iter  23: F=-65188.647680 eV  dr2=3.65e-2  M=0.000 μB ∫|m|=0.592 μB
SCF iter  44: F=-65188.679564 eV  dr2=2.71e-10  M=0.000 μB ∫|m|=0.000 μB
SCF converged after 44 iterations
Magnetization: 0.0000 μB (160.0000 up, 160.0000 down)
Absolute magnetization: 0.0001 μB (∫|ρ↑−ρ↓|, with the PAW one-centre terms)
E sigma→0 (E₀):  -65188.679564 eV

Our DFT code, spin-polarised r²SCAN+U with U in eV of Pd 4.15, polymorph S24, a start without moments: last state (some lines and columns)
Crystal: 36 atoms, lattice volume = 645.381 Å³
SCF iter   1: dr2=9.22e1  M=0.000 μB ∫|m|=0.000 μB
SCF iter   2: dr2=2.40e1  M=0.000 μB ∫|m|=0.000 μB
SCF iter   8: dr2=4.00e-2  M=0.000 μB ∫|m|=0.000 μB
SCF iter  14: F=-65188.679560 eV  dr2=1.57e-5  M=0.000 μB ∫|m|=0.000 μB
SCF converged after 14 iterations
Magnetization: 0.0000 μB (160.0000 up, 160.0000 down)
Absolute magnetization: 0.0000 μB (∫|ρ↑−ρ↓|)
E sigma→0 (E₀):  -65188.679560 eV

Our DFT code, spin-polarised r²SCAN+U with U in eV of Pd 4.2, polymorph S3, seeded moments: free atoms (some lines and columns)
Crystal: 36 atoms, lattice volume = 600.492 Å³
Starting moments: Σ|m| = 8 μB on 4 of 36 sites
SCF iter   1: F=-63957.545455 eV  dr2=1.35e3  M=9.176 μB ∫|m|=10.221 μB
SCF iter   2: F=-65053.838454 eV  dr2=1.86e2  M=0.000 μB ∫|m|=2.113 μB
SCF iter  14: F=-65188.798046 eV  dr2=1.85e-4  M=0.000 μB ∫|m|=0.077 μB
SCF iter  26: F=-65188.798459 eV  dr2=3.14e-10  M=0.000 μB ∫|m|=0.000 μB
SCF converged after 26 iterations
Magnetization: 0.0000 μB (160.0000 up, 160.0000 down)
Absolute magnetization: 0.0001 μB (∫|ρ↑−ρ↓|, with the PAW one-centre terms)
E sigma→0 (E₀):  -65188.798459 eV

Our DFT code, spin-polarised r²SCAN+U with U in eV of Pd 4.2, polymorph S3, seeded moments: nominal charges (some lines and columns)
Crystal: 36 atoms, lattice volume = 600.492 Å³
Starting moments: Σ|m| = 7.6 μB on 4 of 36 sites
SCF iter   1: dr2=1.44e3  M=9.607 μB ∫|m|=11.065 μB
SCF iter   2: dr2=5.82e2  M=1.772 μB ∫|m|=2.401 μB
SCF iter  19: F=-65188.748640 eV  dr2=6.38e-2  M=0.000 μB ∫|m|=0.491 μB
SCF iter  37: F=-65188.798459 eV  dr2=5.96e-11  M=0.000 μB ∫|m|=0.000 μB
SCF converged after 37 iterations
Magnetization: 0.0000 μB (160.0000 up, 160.0000 down)
Absolute magnetization: 0.0001 μB (∫|ρ↑−ρ↓|, with the PAW one-centre terms)
E sigma→0 (E₀):  -65188.798459 eV

Our DFT code, spin-polarised r²SCAN+U with U in eV of Pd 4.2, polymorph S3, a start without moments: last state (some lines and columns)
Crystal: 36 atoms, lattice volume = 600.492 Å³
SCF iter   1: dr2=1.03e2  M=0.000 μB ∫|m|=0.000 μB
SCF iter   2: dr2=2.40e1  M=0.000 μB ∫|m|=0.000 μB
SCF iter   8: dr2=8.24e-3  M=0.000 μB ∫|m|=0.000 μB
SCF iter  14: F=-65188.798455 eV  dr2=1.21e-5  M=0.000 μB ∫|m|=0.000 μB
SCF converged after 14 iterations
Magnetization: 0.0000 μB (160.0000 up, 160.0000 down)
Absolute magnetization: 0.0000 μB (∫|ρ↑−ρ↓|)
E sigma→0 (E₀):  -65188.798455 eV

Our DFT code, spin-polarised r²SCAN+U with U in eV of Pd 4.16, polymorph S32, seeded moments: free atoms (some lines and columns)
Crystal: 36 atoms, lattice volume = 641.794 Å³
Starting moments: Σ|m| = 8 μB on 4 of 36 sites
SCF iter   1: F=-63702.049304 eV  dr2=1.62e3  M=9.569 μB ∫|m|=11.369 μB
SCF iter   2: F=-65053.973303 eV  dr2=1.88e2  M=0.000 μB ∫|m|=2.225 μB
SCF iter  15: F=-65188.624487 eV  dr2=8.46e-5  M=0.000 μB ∫|m|=0.047 μB
SCF iter  28: F=-65188.624650 eV  dr2=1.27e-10  M=0.000 μB ∫|m|=0.000 μB
SCF converged after 28 iterations
Magnetization: 0.0000 μB (160.0000 up, 160.0000 down)
Absolute magnetization: 0.0001 μB (∫|ρ↑−ρ↓|, with the PAW one-centre terms)
E sigma→0 (E₀):  -65188.624650 eV

Our DFT code, spin-polarised r²SCAN+U with U in eV of Pd 4.16, polymorph S32, seeded moments: nominal charges (some lines and columns)
Crystal: 36 atoms, lattice volume = 641.794 Å³
Starting moments: Σ|m| = 7.6 μB on 4 of 36 sites
SCF iter   1: dr2=1.66e3  M=9.315 μB ∫|m|=11.293 μB
SCF iter   2: dr2=1.83e2  M=4.090 μB ∫|m|=5.206 μB
SCF iter  18: F=-65188.603153 eV  dr2=3.56e-2  M=0.000 μB ∫|m|=0.363 μB
SCF iter  35: F=-65188.624650 eV  dr2=6.60e-10  M=0.000 μB ∫|m|=0.000 μB
SCF converged after 35 iterations
Magnetization: 0.0000 μB (160.0000 up, 160.0000 down)
Absolute magnetization: 0.0000 μB (∫|ρ↑−ρ↓|, with the PAW one-centre terms)
E sigma→0 (E₀):  -65188.624650 eV

Our DFT code, spin-polarised r²SCAN+U with U in eV of Pd 4.16, polymorph S32, a start without moments: last state (some lines and columns)
Crystal: 36 atoms, lattice volume = 641.794 Å³
SCF iter   1: dr2=9.19e1  M=0.000 μB ∫|m|=0.000 μB
SCF iter   2: dr2=2.36e1  M=0.000 μB ∫|m|=0.000 μB
SCF iter   8: dr2=1.37e-2  M=0.000 μB ∫|m|=0.000 μB
SCF iter  14: F=-65188.624646 eV  dr2=1.58e-5  M=0.000 μB ∫|m|=0.000 μB
SCF converged after 14 iterations
Magnetization: 0.0000 μB (160.0000 up, 160.0000 down)
Absolute magnetization: 0.0000 μB (∫|ρ↑−ρ↓|, with the PAW one-centre terms)
E sigma→0 (E₀):  -65188.624646 eV

Our DFT code, spin-polarised r²SCAN+U with U in eV of Pd 4.19, polymorph S4, seeded moments: free atoms (some lines and columns)
Crystal: 36 atoms, lattice volume = 603.781 Å³
Starting moments: Σ|m| = 8 μB on 4 of 36 sites
SCF iter   1: F=-63990.482762 eV  dr2=1.31e3  M=9.298 μB ∫|m|=10.313 μB
SCF iter   2: F=-65055.452644 eV  dr2=1.84e2  M=0.000 μB ∫|m|=2.119 μB
SCF iter  14: F=-65188.810405 eV  dr2=1.85e-4  M=0.000 μB ∫|m|=0.083 μB
SCF iter  27: F=-65188.810873 eV  dr2=1.28e-10  M=0.000 μB ∫|m|=0.000 μB
SCF converged after 27 iterations
Magnetization: 0.0000 μB (160.0000 up, 160.0000 down)
Absolute magnetization: 0.0001 μB (∫|ρ↑−ρ↓|, with the PAW one-centre terms)
E sigma→0 (E₀):  -65188.810873 eV

Our DFT code, spin-polarised r²SCAN+U with U in eV of Pd 4.19, polymorph S4, seeded moments: nominal charges (some lines and columns)
Crystal: 36 atoms, lattice volume = 603.781 Å³
Starting moments: Σ|m| = 7.6 μB on 4 of 36 sites
SCF iter   1: dr2=1.40e3  M=9.599 μB ∫|m|=11.017 μB
SCF iter   2: dr2=1.68e2  M=4.044 μB ∫|m|=5.068 μB
SCF iter  17: F=-65188.802717 eV  dr2=1.05e-2  M=0.000 μB ∫|m|=0.221 μB
SCF iter  33: F=-65188.810873 eV  dr2=1.82e-10  M=0.000 μB ∫|m|=0.000 μB
SCF converged after 33 iterations
Magnetization: 0.0000 μB (160.0000 up, 160.0000 down)
Absolute magnetization: 0.0001 μB (∫|ρ↑−ρ↓|, with the PAW one-centre terms)
E sigma→0 (E₀):  -65188.810873 eV

Our DFT code, spin-polarised r²SCAN+U with U in eV of Pd 4.19, polymorph S4, a start without moments: last state (some lines and columns)
Crystal: 36 atoms, lattice volume = 603.781 Å³
SCF iter   1: dr2=1.01e2  M=0.000 μB ∫|m|=0.000 μB
SCF iter   2: dr2=2.42e1  M=0.000 μB ∫|m|=0.000 μB
SCF iter   8: dr2=8.36e-3  M=0.000 μB ∫|m|=0.000 μB
SCF iter  14: F=-65188.810871 eV  dr2=6.48e-6  M=0.000 μB ∫|m|=0.000 μB
SCF converged after 14 iterations
Magnetization: 0.0000 μB (160.0000 up, 160.0000 down)
Absolute magnetization: 0.0000 μB (∫|ρ↑−ρ↓|, with the PAW one-centre terms)
E sigma→0 (E₀):  -65188.810871 eV

Our DFT code, spin-polarised r²SCAN+U with U in eV of Pd 4.18, polymorph S5, seeded moments: free atoms (some lines and columns)
Crystal: 36 atoms, lattice volume = 613.695 Å³
Starting moments: Σ|m| = 8 μB on 4 of 36 sites
SCF iter   1: F=-64070.059975 eV  dr2=1.23e3  M=10.459 μB ∫|m|=10.954 μB
SCF iter   2: F=-65074.161046 eV  dr2=1.59e2  M=0.000 μB ∫|m|=2.247 μB
SCF iter  13: F=-65188.840593 eV  dr2=3.83e-4  M=0.000 μB ∫|m|=0.113 μB
SCF iter  25: F=-65188.841639 eV  dr2=1.96e-10  M=0.000 μB ∫|m|=0.000 μB
SCF converged after 25 iterations
Magnetization: 0.0000 μB (160.0000 up, 160.0000 down)
Absolute magnetization: 0.0001 μB (∫|ρ↑−ρ↓|, with the PAW one-centre terms)
E sigma→0 (E₀):  -65188.841639 eV

Our DFT code, spin-polarised r²SCAN+U with U in eV of Pd 4.18, polymorph S5, seeded moments: nominal charges (some lines and columns)
Crystal: 36 atoms, lattice volume = 613.695 Å³
Starting moments: Σ|m| = 7.6 μB on 4 of 36 sites
SCF iter   1: dr2=1.25e3  M=9.776 μB ∫|m|=10.826 μB
SCF iter   2: dr2=1.44e2  M=4.395 μB ∫|m|=6.554 μB
SCF iter  22: F=-65188.758636 eV  dr2=2.41e-2  M=0.000 μB ∫|m|=1.132 μB
SCF iter  43: F=-65188.841639 eV  dr2=3.33e-10  M=0.000 μB ∫|m|=0.000 μB
SCF converged after 43 iterations
Magnetization: 0.0000 μB (160.0000 up, 160.0000 down)
Absolute magnetization: 0.0001 μB (∫|ρ↑−ρ↓|, with the PAW one-centre terms)
E sigma→0 (E₀):  -65188.841639 eV

Our DFT code, spin-polarised r²SCAN+U with U in eV of Pd 4.18, polymorph S5, a start without moments: last state (some lines and columns)
Crystal: 36 atoms, lattice volume = 613.695 Å³
SCF iter   1: dr2=9.71e1  M=0.000 μB ∫|m|=0.000 μB
SCF iter   2: dr2=2.36e1  M=0.000 μB ∫|m|=0.000 μB
SCF iter   8: dr2=1.03e-2  M=0.000 μB ∫|m|=0.000 μB
SCF iter  14: F=-65188.841638 eV  dr2=8.03e-6  M=0.000 μB ∫|m|=0.000 μB
SCF converged after 14 iterations
Magnetization: 0.0000 μB (160.0000 up, 160.0000 down)
Absolute magnetization: 0.0000 μB (∫|ρ↑−ρ↓|)
E sigma→0 (E₀):  -65188.841638 eV

Our DFT code, spin-polarised r²SCAN+U with U in eV of Pd 4.19, polymorph S6, seeded moments: free atoms (some lines and columns)
Crystal: 36 atoms, lattice volume = 607.408 Å³
Starting moments: Σ|m| = 8 μB on 4 of 36 sites
SCF iter   1: F=-64043.652031 eV  dr2=1.26e3  M=8.839 μB ∫|m|=10.631 μB
SCF iter   2: F=-65072.358185 eV  dr2=1.61e2  M=0.000 μB ∫|m|=2.229 μB
SCF iter  14: F=-65188.801893 eV  dr2=1.53e-4  M=0.000 μB ∫|m|=0.071 μB
SCF iter  26: F=-65188.802450 eV  dr2=1.51e-10  M=0.000 μB ∫|m|=0.000 μB
SCF converged after 26 iterations
Magnetization: 0.0000 μB (160.0000 up, 160.0000 down)
Absolute magnetization: 0.0001 μB (∫|ρ↑−ρ↓|, with the PAW one-centre terms)
E sigma→0 (E₀):  -65188.802450 eV

Our DFT code, spin-polarised r²SCAN+U with U in eV of Pd 4.19, polymorph S6, seeded moments: nominal charges (some lines and columns)
Crystal: 36 atoms, lattice volume = 607.408 Å³
Starting moments: Σ|m| = 7.6 μB on 4 of 36 sites
SCF iter   1: dr2=1.31e3  M=8.379 μB ∫|m|=10.632 μB
SCF iter   2: dr2=1.66e2  M=2.667 μB ∫|m|=4.540 μB
SCF iter  22: F=-65186.861313 eV  dr2=1.41e0  M=0.507 μB ∫|m|=2.459 μB
SCF iter  43: F=-65188.802450 eV  dr2=1.62e-10  M=0.000 μB ∫|m|=0.000 μB
SCF converged after 43 iterations
Magnetization: 0.0000 μB (160.0000 up, 160.0000 down)
Absolute magnetization: 0.0001 μB (∫|ρ↑−ρ↓|, with the PAW one-centre terms)
E sigma→0 (E₀):  -65188.802450 eV

Our DFT code, spin-polarised r²SCAN+U with U in eV of Pd 4.19, polymorph S6, a start without moments: last state (some lines and columns)
Crystal: 36 atoms, lattice volume = 607.408 Å³
SCF iter   1: dr2=1.03e2  M=0.000 μB ∫|m|=0.000 μB
SCF iter   2: dr2=2.48e1  M=0.000 μB ∫|m|=0.000 μB
SCF iter   8: dr2=1.13e-2  M=0.000 μB ∫|m|=0.000 μB
SCF iter  14: F=-65188.802447 eV  dr2=1.05e-5  M=0.000 μB ∫|m|=0.000 μB
SCF converged after 14 iterations
Magnetization: 0.0000 μB (160.0000 up, 160.0000 down)
Absolute magnetization: 0.0000 μB (∫|ρ↑−ρ↓|, with the PAW one-centre terms)
E sigma→0 (E₀):  -65188.802447 eV

Our DFT code, spin-polarised r²SCAN+U with U in eV of Pd 4.19, polymorph S7, seeded moments: free atoms (some lines and columns)
Crystal: 36 atoms, lattice volume = 605.418 Å³
Starting moments: Σ|m| = 8 μB on 4 of 36 sites
SCF iter   1: F=-64005.902077 eV  dr2=1.30e3  M=9.207 μB ∫|m|=10.260 μB
SCF iter   2: F=-65064.994165 eV  dr2=1.71e2  M=0.000 μB ∫|m|=2.216 μB
SCF iter  14: F=-65188.780953 eV  dr2=1.34e-4  M=0.000 μB ∫|m|=0.071 μB
SCF iter  26: F=-65188.781287 eV  dr2=8.29e-11  M=0.000 μB ∫|m|=0.000 μB
SCF converged after 26 iterations
Magnetization: 0.0000 μB (160.0000 up, 160.0000 down)
Absolute magnetization: 0.0000 μB (∫|ρ↑−ρ↓|, with the PAW one-centre terms)
E sigma→0 (E₀):  -65188.781287 eV

Our DFT code, spin-polarised r²SCAN+U with U in eV of Pd 4.19, polymorph S7, seeded moments: nominal charges (some lines and columns)
Crystal: 36 atoms, lattice volume = 605.418 Å³
Starting moments: Σ|m| = 7.6 μB on 4 of 36 sites
SCF iter   1: dr2=1.39e3  M=9.923 μB ∫|m|=11.156 μB
SCF iter   2: dr2=5.62e2  M=1.696 μB ∫|m|=2.348 μB
SCF iter  18: F=-65188.649602 eV  dr2=1.67e-1  M=0.000 μB ∫|m|=0.656 μB
SCF iter  35: F=-65188.781287 eV  dr2=5.07e-10  M=0.000 μB ∫|m|=0.000 μB
SCF converged after 35 iterations
Magnetization: 0.0000 μB (160.0000 up, 160.0000 down)
Absolute magnetization: 0.0001 μB (∫|ρ↑−ρ↓|, with the PAW one-centre terms)
E sigma→0 (E₀):  -65188.781287 eV

Our DFT code, spin-polarised r²SCAN+U with U in eV of Pd 4.19, polymorph S7, a start without moments: last state (some lines and columns)
Crystal: 36 atoms, lattice volume = 605.418 Å³
SCF iter   1: dr2=9.96e1  M=0.000 μB ∫|m|=0.000 μB
SCF iter   2: dr2=2.38e1  M=0.000 μB ∫|m|=0.000 μB
SCF iter   8: dr2=9.32e-3  M=0.000 μB ∫|m|=0.000 μB
SCF iter  14: F=-65188.781286 eV  dr2=6.00e-6  M=0.000 μB ∫|m|=0.000 μB
SCF converged after 14 iterations
Magnetization: 0.0000 μB (160.0000 up, 160.0000 down)
Absolute magnetization: 0.0000 μB (∫|ρ↑−ρ↓|)
E sigma→0 (E₀):  -65188.781286 eV

Our DFT code, spin-polarised r²SCAN+U with U in eV of Pd 4.19, polymorph S8, seeded moments: free atoms (some lines and columns)
Crystal: 36 atoms, lattice volume = 602.768 Å³
Starting moments: Σ|m| = 8 μB on 4 of 36 sites
SCF iter   1: F=-64009.013340 eV  dr2=1.29e3  M=9.219 μB ∫|m|=10.434 μB
SCF iter   2: F=-64731.233410 eV  dr2=5.41e2  M=1.110 μB ∫|m|=2.029 μB
SCF iter  14: F=-65188.727091 eV  dr2=3.46e-3  M=0.000 μB ∫|m|=0.034 μB
SCF iter  27: F=-65188.728055 eV  dr2=1.98e-9  M=0.000 μB ∫|m|=0.000 μB
SCF converged after 27 iterations
Magnetization: 0.0000 μB (160.0000 up, 160.0000 down)
Absolute magnetization: 0.0001 μB (∫|ρ↑−ρ↓|, with the PAW one-centre terms)
E sigma→0 (E₀):  -65188.728055 eV

Our DFT code, spin-polarised r²SCAN+U with U in eV of Pd 4.19, polymorph S8, seeded moments: nominal charges (some lines and columns)
Crystal: 36 atoms, lattice volume = 602.768 Å³
Starting moments: Σ|m| = 7.6 μB on 4 of 36 sites
SCF iter   1: dr2=1.37e3  M=9.071 μB ∫|m|=10.812 μB
SCF iter   2: dr2=1.68e2  M=4.002 μB ∫|m|=5.086 μB
SCF iter  18: F=-65188.641820 eV  dr2=2.94e-2  M=0.000 μB ∫|m|=1.043 μB
SCF iter  35: F=-65188.728055 eV  dr2=2.60e-10  M=0.000 μB ∫|m|=0.000 μB
SCF converged after 35 iterations
Magnetization: 0.0000 μB (160.0000 up, 160.0000 down)
Absolute magnetization: 0.0001 μB (∫|ρ↑−ρ↓|, with the PAW one-centre terms)
E sigma→0 (E₀):  -65188.728055 eV

Our DFT code, spin-polarised r²SCAN+U with U in eV of Pd 4.19, polymorph S8, a start without moments: last state (some lines and columns)
Crystal: 36 atoms, lattice volume = 602.768 Å³
SCF iter   1: dr2=1.05e2  M=0.000 μB ∫|m|=0.000 μB
SCF iter   2: dr2=2.43e1  M=0.000 μB ∫|m|=0.000 μB
SCF iter   8: dr2=7.22e-3  M=0.000 μB ∫|m|=0.000 μB
SCF iter  14: F=-65188.728053 eV  dr2=6.44e-6  M=0.000 μB ∫|m|=0.000 μB
SCF converged after 14 iterations
Magnetization: 0.0000 μB (160.0000 up, 160.0000 down)
Absolute magnetization: 0.0000 μB (∫|ρ↑−ρ↓|)
E sigma→0 (E₀):  -65188.728053 eV

Our DFT code, spin-polarised r²SCAN+U with U in eV of Pd 4.2, polymorph S9, seeded moments: free atoms (some lines and columns)
Crystal: 36 atoms, lattice volume = 607.544 Å³
Starting moments: Σ|m| = 8 μB on 4 of 36 sites
SCF iter   1: F=-63698.864956 eV  dr2=1.62e3  M=8.619 μB ∫|m|=10.961 μB
SCF iter   2: F=-65054.538807 eV  dr2=1.86e2  M=0.000 μB ∫|m|=2.234 μB
SCF iter  14: F=-65188.700265 eV  dr2=1.85e-4  M=0.000 μB ∫|m|=0.081 μB
SCF iter  26: F=-65188.700735 eV  dr2=1.27e-10  M=0.000 μB ∫|m|=0.000 μB
SCF converged after 26 iterations
Magnetization: 0.0000 μB (160.0000 up, 160.0000 down)
Absolute magnetization: 0.0001 μB (∫|ρ↑−ρ↓|, with the PAW one-centre terms)
E sigma→0 (E₀):  -65188.700735 eV

Our DFT code, spin-polarised r²SCAN+U with U in eV of Pd 4.2, polymorph S9, seeded moments: nominal charges (some lines and columns)
Crystal: 36 atoms, lattice volume = 607.544 Å³
Starting moments: Σ|m| = 7.6 μB on 4 of 36 sites
SCF iter   1: dr2=1.69e3  M=8.946 μB ∫|m|=11.224 μB
SCF iter   2: dr2=1.77e2  M=4.000 μB ∫|m|=5.240 μB
SCF iter  20: F=-65188.668441 eV  dr2=5.82e-2  M=0.000 μB ∫|m|=0.106 μB
SCF iter  38: F=-65188.700735 eV  dr2=2.44e-10  M=0.000 μB ∫|m|=0.000 μB
SCF converged after 38 iterations
Magnetization: 0.0000 μB (160.0000 up, 160.0000 down)
Absolute magnetization: 0.0001 μB (∫|ρ↑−ρ↓|, with the PAW one-centre terms)
E sigma→0 (E₀):  -65188.700735 eV

Our DFT code, spin-polarised r²SCAN+U with U in eV of Pd 4.2, polymorph S9, a start without moments: last state (some lines and columns)
Crystal: 36 atoms, lattice volume = 607.544 Å³
SCF iter   1: dr2=9.89e1  M=0.000 μB ∫|m|=0.000 μB
SCF iter   2: dr2=2.43e1  M=0.000 μB ∫|m|=0.000 μB
SCF iter   8: dr2=7.42e-3  M=0.000 μB ∫|m|=0.000 μB
SCF iter  14: F=-65188.700734 eV  dr2=4.69e-6  M=0.000 μB ∫|m|=0.000 μB
SCF converged after 14 iterations
Magnetization: 0.0000 μB (160.0000 up, 160.0000 down)
Absolute magnetization: 0.0000 μB (∫|ρ↑−ρ↓|)
E sigma→0 (E₀):  -65188.700734 eV
